# A search for the whole electrode reaction for F2-1: K2Na5Li19Cu4Ag2Cl32

Its self-consistent runs, the preliminary ones and those for corrections included. Energies and band edges depend on the cutoff and k-points, and different programs and functionals share no zero
| Program | Functional | Cutoff (eV) | Cell | Å³/atom | k-points | Energy (eV) | Pressure (GPa) | Largest force (eV/Å) |
| --- | --- | --- | --- | --- | --- | --- | --- | --- |
| VASP | r2scan+rvv10 (spin) | 500 | Ag1Cl1 | 21.444 | 10 | −25.80402 |  | 0.0000 |
| VASP | r2scan+rvv10 | 600 | Ag1Cl1 | 20.829 | 8 | −25.82017 | 0.023 | 0.0000 |
| VASP | r2scan+rvv10 | 600 | Ag1Cl1 | 20.829 | 29 | −25.83056 | 0.046 | 0.0000 |
| VASP | r2scan+rvv10 (spin) | 500 | Cl4Cu3 | 20.841 | 8 | −59.62369 |  | 0.0148 |
| VASP | r2scan+rvv10 | 600 | Cl4Cu3 | 20.216 | 12 | −59.58396 | 0.021 | 0.0034 |
| VASP | r2scan+rvv10 (spin) | 500 | Cl4Cu3 | 20.216 | 18 | −59.60940 |  | 0.0207 |
| VASP | r2scan+rvv10 | 500 | Cl4Cu3 | 20.216 | 18 | −59.59872 |  | 0.0183 |
| VASP | r2scan+rvv10 (spin) | 500 | Cl4Cu3 | 20.216 | 18 | −59.60940 |  | 0.0211 |
| VASP | r2scan+rvv10 (spin) | 500 | Cl4Cu3 | 20.216 | 21 | −59.60941 |  | 0.0204 |
| VASP | r2scan+rvv10 (spin) | 600 | Cl4Cu3 | 20.216 | 48 | −59.61349 | 0.201 | 0.0224 |
| VASP | r2scan+rvv10 (spin) | 500 | Li1Cl1 | 16.998 | 10 | −14.03082 |  | 0.0000 |
| VASP | r2scan+rvv10 | 600 | Li1Cl1 | 16.451 | 10 | −14.03993 | −0.006 | 0.0000 |
| VASP | r2scan+rvv10 | 600 | Li1Cl1 | 16.451 | 35 | −14.04104 | 0.012 | 0.0000 |
| VASP | r2scan+rvv10 (spin) | 500 | Na1Cl1 | 21.943 | 10 | −13.30872 |  | 0.0000 |
| VASP | r2scan+rvv10 | 600 | Na1Cl1 | 21.407 | 8 | −13.31157 | 0.001 | 0.0000 |
| VASP | r2scan+rvv10 | 600 | Na1Cl1 | 21.407 | 22 | −13.31332 | 0.087 | 0.0000 |
| VASP | r2scan+rvv10 (spin) | 500 | K4Cu4Cl10 | 24.650 | 6 | −157.99734 |  | 0.1032 |
| VASP | r2scan+rvv10 (spin) | 600 | K4Cu4Cl10 | 24.301 | 9 | −158.03093 | −0.010 | 0.0080 |
| VASP | r2scan+rvv10 | 500 | K4Cu4Cl10 | 24.301 | 13 | −157.82145 |  | 0.0720 |
| VASP | r2scan+rvv10 (spin) | 500 | K4Cu4Cl10 | 24.301 | 13 | −158.04091 |  | 0.0328 |
| VASP | r2scan+rvv10 (spin) | 500 | K4Cu4Cl10 | 24.301 | 18 | −157.96688 |  | 0.1126 |
| VASP | r2scan+rvv10 (spin) | 500 | K4Cu4Cl10 | 24.301 | 13 | −158.04092 |  | 0.0327 |
| VASP | r2scan+rvv10 (spin) | 600 | K4Cu4Cl10 | 24.301 | 32 | −158.05545 | −0.002 | 0.0228 |
| VASP | r2scan+rvv10 (spin) | 500 | Li16Ag10 | 16.644 | 4 | −255.78472 |  | 0.0268 |
| VASP | r2scan+rvv10 | 600 | Li16Ag10 | 16.288 | 4 | −256.07207 | 0.005 | 0.0150 |
| VASP | r2scan+rvv10 (spin) | 500 | Li16Ag10 | 16.288 | 8 | −255.66946 |  | 0.0608 |
| VASP | r2scan+rvv10 | 500 | Li16Ag10 | 16.288 | 8 | −255.66945 |  | 0.0631 |
| VASP | r2scan+rvv10 | 600 | Li16Ag10 | 16.288 | 10 | −255.95654 | 0.003 | 0.0563 |
| VASP | r2scan+rvv10 (spin) | 500 | Cu6Li1 | 11.522 | 15 | −67.38644 |  | 0.0407 |
| VASP | r2scan+rvv10 | 600 | Cu6Li1 | 11.385 | 19 | −67.29642 | 0.007 | 0.0022 |
| VASP | r2scan+rvv10 (spin) | 500 | Cu6Li1 | 11.385 | 60 | −67.37368 |  | 0.0218 |
| VASP | r2scan+rvv10 | 500 | Cu6Li1 | 11.385 | 60 | −67.37368 |  | 0.0215 |
| VASP | r2scan+rvv10 | 600 | Cu6Li1 | 11.385 | 96 | −67.31966 | −0.244 | 0.0290 |
| VASP | r2scan+rvv10 (spin) | 500 | Cu1 | 11.454 | 20 | −10.59247 |  | 0.0000 |
| VASP | r2scan+rvv10 | 600 | Cu1 | 11.268 | 72 | −10.54406 | −0.087 | 0.0000 |
| VASP | r2scan+rvv10 (spin) | 500 | Cu1 | 11.268 | 120 | −10.55269 |  | 0.0000 |
| VASP | r2scan+rvv10 | 500 | Cu1 | 11.268 | 120 | −10.55269 |  | 0.0000 |
| VASP | r2scan+rvv10 | 600 | Cu1 | 11.268 | 286 | −10.54507 | 0.047 | 0.0000 |
